# A shear to the peak of the stress for V: AcV9Sn2

Its self-consistent runs, the preliminary ones and those for corrections included. Energies and band edges depend on the cutoff and k-points, and different programs and functionals share no zero
| Program | Functional | Cutoff (eV) | Cell | Å³/atom | k-points | Energy (eV) | Pressure (GPa) | Largest force (eV/Å) |
| --- | --- | --- | --- | --- | --- | --- | --- | --- |
| Our DFT code | r2scan+rvv10 | 500 | V1 | 13.157 | 220 | −2916.32628 | 0.006 | 0.0000 |
| Our DFT code | r2scan+rvv10 | 500 | V1 | 13.164 | 511 | −2916.32655 | 0.002 | 0.0000 |
| Our DFT code | r2scan+rvv10 | 500 | V1 | 13.164 | 15874 | −2916.32577 | −0.002 | 0.0000 |
| Our DFT code | r2scan+rvv10 | 500 | V1 | 13.296 | 15874 | −2916.32478 | −1.924 | 0.0000 |
| Our DFT code | r2scan+rvv10 | 500 | V1 | 13.296 | 15874 | −2916.32479 | −1.926 | 0.0000 |
| Our DFT code | r2scan+rvv10 | 500 | V1 | 13.296 | 15874 | −2916.32476 | −1.922 | 0.0000 |
| Our DFT code | r2scan+rvv10 | 500 | V1 | 13.164 | 15874 | −2916.32559 | 0.004 | 0.0000 |
| Our DFT code | r2scan+rvv10 | 500 | V1 | 13.164 | 15874 | −2916.32538 | 0.008 | 0.0000 |
| Our DFT code | r2scan+rvv10 | 500 | V1 | 13.163 | 15874 | −2916.32589 | 0.004 | 0.0000 |
| Our DFT code | r2scan+rvv10 | 500 | V1 | 13.164 | 15874 | −2916.32589 | 0.000 | 0.0000 |
| Our DFT code | r2scan+rvv10 | 500 | V1 | 13.162 | 15874 | −2916.32349 | 0.030 | 0.0000 |
| Our DFT code | r2scan+rvv10 | 500 | V1 | 13.157 | 15874 | −2916.32617 | 0.085 | 0.0000 |
| Our DFT code | r2scan+rvv10 | 500 | V1 | 13.147 | 15874 | −2916.32572 | 0.320 | 0.0000 |
| Our DFT code | r2scan+rvv10 | 500 | V1 | 13.167 | 15874 | −2916.32681 | −0.041 | 0.0000 |
| Our DFT code | r2scan+rvv10 | 500 | V1 | 13.164 | 15874 | −2916.32683 | −0.009 | 0.0000 |
| Our DFT code | r2scan+rvv10 | 500 | V1 | 13.164 | 15874 | −2916.32684 | 0.005 | 0.0000 |
| Our DFT code | r2scan+rvv10 | 500 | V1 | 13.164 | 15874 | −2916.32684 | −0.000 | 0.0000 |
| Our DFT code | r2scan+rvv10 | 500 | V1 | 13.163 | 15874 | −2916.32529 | 0.007 | 0.0000 |
| Our DFT code | r2scan+rvv10 | 500 | V1 | 13.163 | 15874 | −2916.32534 | 0.001 | 0.0000 |
| Our DFT code | r2scan+rvv10 | 500 | V1 | 13.163 | 15874 | −2916.32536 | −0.001 | 0.0000 |
| Our DFT code | r2scan+rvv10 | 500 | V1 | 13.162 | 15874 | −2916.32537 | 0.003 | 0.0000 |
| Our DFT code | r2scan+rvv10 | 500 | V1 | 13.161 | 15874 | −2916.32544 | 0.012 | 0.0000 |
| Our DFT code | r2scan+rvv10 | 500 | V1 | 13.151 | 15874 | −2916.32538 | 0.208 | 0.0000 |
| Our DFT code | r2scan+rvv10 | 500 | V1 | 13.163 | 15874 | −2916.32553 | −0.022 | 0.0000 |
| Our DFT code | r2scan+rvv10 | 500 | V1 | 13.163 | 15874 | −2916.32564 | −0.017 | 0.0000 |
| Our DFT code | r2scan+rvv10 | 500 | V1 | 13.158 | 15874 | −2916.32471 | 0.148 | 0.0000 |
| Our DFT code | r2scan+rvv10 | 500 | V1 | 13.163 | 15874 | −2916.32570 | −0.012 | 0.0000 |
| Our DFT code | r2scan+rvv10 | 500 | V1 | 13.162 | 15874 | −2916.32572 | −0.006 | 0.0000 |
| Our DFT code | r2scan+rvv10 | 500 | V1 | 13.162 | 15874 | −2916.32574 | 0.000 | 0.0000 |
